# A comparison of methods: Rb3Er2Cl3O12 (part 1 of 2)

The nominal charges in Rb3Er2Cl3O12 are Rb +1, Er +3, Cl +5 and O -2.

VASP's OUTCAR for polymorph S9, relaxed in r2SCAN+D3(BJ)
  FREE ENERGIE OF THE ION-ELECTRON SYSTEM (eV)
  ---------------------------------------------------
  free  energy   TOTEN  =      -478.25941109 eV
  energy  without entropy=     -478.25941109  energy(sigma->0) =     -478.25941109
 Edisp (eV)   -2.44332
  in kB      -1.97965    -2.09335    -1.26582    -0.04857     0.02099    -0.05983
  external pressure =       -1.78 kB  Pullay stress =        0.00 kB
 VOLUME and BASIS-vectors are now :
 -----------------------------------------------------------------------------
  energy-cutoff  :      600.00
  volume of cell :      827.57
      direct lattice vectors                 reciprocal lattice vectors
     6.344121035  0.013445251 -0.015037605     0.157613910  0.025156020  0.017286793
    -1.042279042  6.539582210 -0.013431467    -0.000301923  0.152885989  0.009320260
    -1.993157784 -1.220020944 19.948192059     0.000118611  0.000121904  0.050149163
  length of vectors
     6.344153104  6.622134209 20.084608423     0.160542216  0.153170115  0.050149452

VASP's OUTCAR for polymorph S9, relaxed in r2SCAN+D4
  FREE ENERGIE OF THE ION-ELECTRON SYSTEM (eV)
  ---------------------------------------------------
  free  energy   TOTEN  =      -477.47771818 eV
  energy  without entropy=     -477.47771818  energy(sigma->0) =     -477.47771818
  Edisp (eV):   -1.65954
  in kB      -1.91132    -2.00087    -0.90681     0.02721    -0.04142    -0.10224
  external pressure =       -1.61 kB  Pullay stress =        0.00 kB
 VOLUME and BASIS-vectors are now :
 -----------------------------------------------------------------------------
  energy-cutoff  :      600.00
  volume of cell :      827.75
      direct lattice vectors                 reciprocal lattice vectors
     6.354230880  0.014249815 -0.011643485     0.157350825  0.025076840  0.017246558
    -1.043134008  6.552389676 -0.010160381    -0.000325196  0.152578668  0.009262607
    -1.985929827 -1.211075790 19.879772275     0.000091993  0.000092669  0.050317222
  length of vectors
     6.354257525  6.634910870 20.015393265     0.160267195  0.152859908  0.050317392

VASP's OUTCAR for polymorph S9, relaxed in r2SCAN+rVV10
  FREE ENERGIE OF THE ION-ELECTRON SYSTEM (eV)
  ---------------------------------------------------
  free  energy   TOTEN  =      -466.89374052 eV
  energy  without entropy=     -466.89374052  energy(sigma->0) =     -466.89374052
  in kB      -1.70462    -1.77443    -1.27921     0.06480     0.01090    -0.03701
  external pressure =       -1.59 kB  Pullay stress =        0.00 kB
 VOLUME and BASIS-vectors are now :
 -----------------------------------------------------------------------------
  energy-cutoff  :      600.00
  volume of cell :      805.84
      direct lattice vectors                 reciprocal lattice vectors
     6.330751977 -0.002980970 -0.000408789     0.157972224  0.025475357  0.017199160
    -1.050822904  6.515942896  0.000282540     0.000072860  0.153481084  0.009144950
    -1.939469558 -1.163141820 19.536638821     0.000003304 -0.000001687  0.051186105
  length of vectors
     6.330752692  6.600131868 19.667096824     0.160934858  0.153753304  0.051186105

VASP's OUTCAR for polymorph S17, relaxed in r2SCAN+D3(BJ)
  FREE ENERGIE OF THE ION-ELECTRON SYSTEM (eV)
  ---------------------------------------------------
  free  energy   TOTEN  =      -477.98175231 eV
  energy  without entropy=     -477.98169102  energy(sigma->0) =     -477.98172166
 Edisp (eV)   -2.39465
  in kB      -2.23131    -2.27917    -1.37338    -0.05836    -0.10486    -0.01476
  external pressure =       -1.96 kB  Pullay stress =        0.00 kB
 VOLUME and BASIS-vectors are now :
 -----------------------------------------------------------------------------
  energy-cutoff  :      600.00
  volume of cell :      854.82
      direct lattice vectors                 reciprocal lattice vectors
     6.283990086  0.012090975  0.001207078     0.159141328 -0.001574550 -0.019458954
     0.064110541  6.306769196  0.013994365    -0.000302793  0.158589995 -0.012224921
     2.654434919  1.668086822 21.573811600    -0.000008708 -0.000102785  0.046361514
  length of vectors
     6.284001834  6.307110566 21.800410210     0.160334314  0.159060764  0.046361629

VASP's OUTCAR for polymorph S17, relaxed in r2SCAN+D4
  FREE ENERGIE OF THE ION-ELECTRON SYSTEM (eV)
  ---------------------------------------------------
  free  energy   TOTEN  =      -477.20428087 eV
  energy  without entropy=     -477.20411024  energy(sigma->0) =     -477.20419556
  Edisp (eV):   -1.60808
  in kB      -2.00469    -2.03654    -1.81293    -0.09823    -0.08268    -0.12001
  external pressure =       -1.95 kB  Pullay stress =        0.00 kB
 VOLUME and BASIS-vectors are now :
 -----------------------------------------------------------------------------
  energy-cutoff  :      600.00
  volume of cell :      858.61
      direct lattice vectors                 reciprocal lattice vectors
     6.295875192  0.020013203  0.002324127     0.158846919 -0.001756953 -0.019455427
     0.072167680  6.313424701  0.019080669    -0.000499080  0.158435608 -0.012329827
     2.665208343  1.689972521 21.607900692    -0.000016645 -0.000139716  0.046292349
  length of vectors
     6.295907430  6.313865987 21.837140723     0.160043570  0.158915435  0.046292563

VASP's OUTCAR for polymorph S17, relaxed in r2SCAN+rVV10
  FREE ENERGIE OF THE ION-ELECTRON SYSTEM (eV)
  ---------------------------------------------------
  free  energy   TOTEN  =      -466.55413548 eV
  energy  without entropy=     -466.55401320  energy(sigma->0) =     -466.55407434
  in kB      -1.47516    -1.51542    -0.40889     0.06905     0.09290    -0.00280
  external pressure =       -1.13 kB  Pullay stress =        0.00 kB
 VOLUME and BASIS-vectors are now :
 -----------------------------------------------------------------------------
  energy-cutoff  :      600.00
  volume of cell :      823.30
      direct lattice vectors                 reciprocal lattice vectors
     6.262876980  0.022765477  0.006848210     0.159695772 -0.000826958 -0.019881114
     0.028950753  6.291958529 -0.029166891    -0.000563288  0.158875324 -0.013006499
     2.609349432  1.719284644 20.888180005    -0.000053143  0.000222114  0.047862322
  length of vectors
     6.262922100  6.292092735 21.120622814     0.160930675  0.159407825  0.047862867

VASP's OUTCAR for polymorph S18, relaxed in r2SCAN+D3(BJ)
  FREE ENERGIE OF THE ION-ELECTRON SYSTEM (eV)
  ---------------------------------------------------
  free  energy   TOTEN  =      -477.93062804 eV
  energy  without entropy=     -477.93062672  energy(sigma->0) =     -477.93062738
 Edisp (eV)   -2.43315
  in kB      -3.03356    -2.71603    -1.40881    -0.00235     0.04060     0.03074
  external pressure =       -2.39 kB  Pullay stress =        0.00 kB
 VOLUME and BASIS-vectors are now :
 -----------------------------------------------------------------------------
  energy-cutoff  :      600.00
  volume of cell :      839.70
      direct lattice vectors                 reciprocal lattice vectors
     6.231950937  0.006597270 -0.005150821     0.160478624  0.003111728  0.022411594
    -0.120576559  6.276654515 -0.008088708    -0.000157991  0.159334165  0.012925824
    -2.964752193 -1.744786801 21.471415454     0.000038438  0.000060771  0.046583794
  length of vectors
     6.231956557  6.277817776 21.745245875     0.162065885  0.159857680  0.046583849

VASP's OUTCAR for polymorph S18, relaxed in r2SCAN+D4
  FREE ENERGIE OF THE ION-ELECTRON SYSTEM (eV)
  ---------------------------------------------------
  free  energy   TOTEN  =      -477.14372802 eV
  energy  without entropy=     -477.14372155  energy(sigma->0) =     -477.14372478
  Edisp (eV):   -1.63517
  in kB      -2.23536    -1.96557    -1.24151     0.00261     0.07339     0.01522
  external pressure =       -1.81 kB  Pullay stress =        0.00 kB
 VOLUME and BASIS-vectors are now :
 -----------------------------------------------------------------------------
  energy-cutoff  :      600.00
  volume of cell :      845.81
      direct lattice vectors                 reciprocal lattice vectors
     6.236718415  0.008930083 -0.007358348     0.160362717  0.003051124  0.022335847
    -0.118322956  6.280469318 -0.008412431    -0.000212833  0.159236984  0.012859083
    -2.975100252 -1.748179703 21.598870987     0.000054550  0.000063060  0.046311334
  length of vectors
     6.236729149  6.281589444 21.872781755     0.161939496  0.159755496  0.046311409

VASP's OUTCAR for polymorph S18, relaxed in r2SCAN+rVV10
  FREE ENERGIE OF THE ION-ELECTRON SYSTEM (eV)
  ---------------------------------------------------
  free  energy   TOTEN  =      -466.53507356 eV
  energy  without entropy=     -466.53503101  energy(sigma->0) =     -466.53505228
  in kB      -2.71627    -2.42015    -1.40219    -0.05268     0.00339    -0.02142
  external pressure =       -2.18 kB  Pullay stress =        0.00 kB
 VOLUME and BASIS-vectors are now :
 -----------------------------------------------------------------------------
  energy-cutoff  :      600.00
  volume of cell :      817.75
      direct lattice vectors                 reciprocal lattice vectors
     6.217539262 -0.002878445  0.000777998     0.160833961  0.003198084  0.022801106
    -0.124029941  6.265884053 -0.003973482     0.000072274  0.159604017  0.012910057
    -2.942147737 -1.696606887 20.991226002    -0.000005947  0.000030093  0.047640550
  length of vectors
     6.217539977  6.267112747 21.264201779     0.162473632  0.160125316  0.047640560

VASP's OUTCAR for polymorph S25, relaxed in r2SCAN+D3(BJ)
  FREE ENERGIE OF THE ION-ELECTRON SYSTEM (eV)
  ---------------------------------------------------
  free  energy   TOTEN  =      -478.12253307 eV
  energy  without entropy=     -478.12253307  energy(sigma->0) =     -478.12253307
 Edisp (eV)   -2.39731
  in kB      -1.63295    -1.66722    -0.94668    -0.03196     0.09041    -0.03177
  external pressure =       -1.42 kB  Pullay stress =        0.00 kB
 VOLUME and BASIS-vectors are now :
 -----------------------------------------------------------------------------
  energy-cutoff  :      600.00
  volume of cell :      846.56
      direct lattice vectors                 reciprocal lattice vectors
     6.355904923 -0.005893470  0.000952511     0.157313479 -0.024863892 -0.016851521
     1.032559722  6.535400608 -0.003556357     0.000143124  0.152985587 -0.008469423
     2.360728258  1.125872271 20.376843448    -0.000007329  0.000027863  0.049074624
  length of vectors
     6.355907726  6.616468343 20.544010689     0.160155292  0.153219912  0.049074632

VASP's OUTCAR for polymorph S25, relaxed in r2SCAN+D4
  FREE ENERGIE OF THE ION-ELECTRON SYSTEM (eV)
  ---------------------------------------------------
  free  energy   TOTEN  =      -477.35839338 eV
  energy  without entropy=     -477.35839338  energy(sigma->0) =     -477.35839338
  Edisp (eV):   -1.61394
  in kB      -1.81260    -1.78479    -0.92147    -0.07291     0.08326    -0.03634
  external pressure =       -1.51 kB  Pullay stress =        0.00 kB
 VOLUME and BASIS-vectors are now :
 -----------------------------------------------------------------------------
  energy-cutoff  :      600.00
  volume of cell :      856.66
      direct lattice vectors                 reciprocal lattice vectors
     6.365965258 -0.008958344  0.005429272     0.157064908 -0.024751091 -0.016848715
     1.031055946  6.549292512 -0.009462250     0.000221836  0.152641406 -0.008249482
     2.378089517  1.106778565 20.542838864    -0.000041409  0.000076850  0.048679417
  length of vectors
     6.365973876  6.629962165 20.709623298     0.159893343  0.152864325  0.048679495

VASP's OUTCAR for polymorph S25, relaxed in r2SCAN+rVV10
  FREE ENERGIE OF THE ION-ELECTRON SYSTEM (eV)
  ---------------------------------------------------
  free  energy   TOTEN  =      -466.72488204 eV
  energy  without entropy=     -466.72488204  energy(sigma->0) =     -466.72488204
  in kB      -2.45446    -2.32124    -1.91574     0.08032     0.08013     0.04822
  external pressure =       -2.23 kB  Pullay stress =        0.00 kB
 VOLUME and BASIS-vectors are now :
 -----------------------------------------------------------------------------
  energy-cutoff  :      600.00
  volume of cell :      832.71
      direct lattice vectors                 reciprocal lattice vectors
     6.349870854  0.011723754 -0.023488933     0.157463573 -0.024699111 -0.017719511
     1.025680355  6.523435390  0.021684496    -0.000313016  0.153369502 -0.008069545
     2.428971751  1.062711090 20.103633243     0.000184317 -0.000194288  0.049730253
  length of vectors
     6.349925121  6.603612625 20.277705200     0.160370833  0.153581964  0.049730974

VASP's OUTCAR for polymorph S2, relaxed in r2SCAN+D3(BJ)
  FREE ENERGIE OF THE ION-ELECTRON SYSTEM (eV)
  ---------------------------------------------------
  free  energy   TOTEN  =      -478.07529011 eV
  energy  without entropy=     -478.07520131  energy(sigma->0) =     -478.07524571
 Edisp (eV)   -2.46148
  in kB      -2.70760    -2.76081    -1.14388     0.02737     0.02750    -0.07597
  external pressure =       -2.20 kB  Pullay stress =        0.00 kB
 VOLUME and BASIS-vectors are now :
 -----------------------------------------------------------------------------
  energy-cutoff  :      600.00
  volume of cell :      813.36
      direct lattice vectors                 reciprocal lattice vectors
     6.283074306 -0.009825620  0.000933172     0.159158125  0.001485172  0.013145496
    -0.058734941  6.323285478 -0.003273035     0.000246113  0.158152134  0.008138716
    -1.681132173 -1.050947161 20.472919378    -0.000007215  0.000025216  0.048845714
  length of vectors
     6.283082058  6.323559104 20.568692792     0.159706977  0.158361602  0.048845721

VASP's OUTCAR for polymorph S2, relaxed in r2SCAN+D4
  FREE ENERGIE OF THE ION-ELECTRON SYSTEM (eV)
  ---------------------------------------------------
  free  energy   TOTEN  =      -477.29143791 eV
  energy  without entropy=     -477.29126586  energy(sigma->0) =     -477.29135188
  Edisp (eV):   -1.66594
  in kB      -2.53161    -2.60781    -1.01007     0.00812    -0.00627    -0.07690
  external pressure =       -2.05 kB  Pullay stress =        0.00 kB
 VOLUME and BASIS-vectors are now :
 -----------------------------------------------------------------------------
  energy-cutoff  :      600.00
  volume of cell :      818.86
      direct lattice vectors                 reciprocal lattice vectors
     6.295444613 -0.015081872  0.001027637     0.158846763  0.001621795  0.013100425
    -0.064123876  6.332500404 -0.006423437     0.000377007  0.157927630  0.008189180
    -1.683273184 -1.061145054 20.541582816    -0.000007829  0.000049303  0.048683646
  length of vectors
     6.295462762  6.332828317 20.637733936     0.159394308  0.158140257  0.048683671

VASP's OUTCAR for polymorph S2, relaxed in r2SCAN+rVV10
  FREE ENERGIE OF THE ION-ELECTRON SYSTEM (eV)
  ---------------------------------------------------
  free  energy   TOTEN  =      -466.70834101 eV
  energy  without entropy=     -466.70833055  energy(sigma->0) =     -466.70833578
  in kB      -2.35573    -2.39630    -1.41061     0.02726     0.03058     0.00148
  external pressure =       -2.05 kB  Pullay stress =        0.00 kB
 VOLUME and BASIS-vectors are now :
 -----------------------------------------------------------------------------
  energy-cutoff  :      600.00
  volume of cell :      798.38
      direct lattice vectors                 reciprocal lattice vectors
     6.263088789  0.000246849  0.001357695     0.159662680  0.001233125  0.013372558
    -0.048935387  6.306606248  0.002715999    -0.000008033  0.158560280  0.008230017
    -1.684754676 -1.049182582 20.212005958    -0.000010724 -0.000021389  0.049473540
  length of vectors
     6.263088941  6.306796684 20.309218775     0.160226456  0.158773725  0.049473546

VASP's OUTCAR for polymorph S7, relaxed in r2SCAN+D3(BJ)
  FREE ENERGIE OF THE ION-ELECTRON SYSTEM (eV)
  ---------------------------------------------------
  free  energy   TOTEN  =      -478.03579000 eV
  energy  without entropy=     -478.03577863  energy(sigma->0) =     -478.03578432
 Edisp (eV)   -2.51233
  in kB      -2.83326    -2.53131    -1.21913    -0.04001     0.06988     0.00821
  external pressure =       -2.19 kB  Pullay stress =        0.00 kB
 VOLUME and BASIS-vectors are now :
 -----------------------------------------------------------------------------
  energy-cutoff  :      600.00
  volume of cell :      797.32
      direct lattice vectors                 reciprocal lattice vectors
     6.235110009  0.002593104 -0.004133145     0.160388743  0.002401030  0.011536739
    -0.094305630  6.289848341  0.002032220    -0.000063043  0.158983900  0.004641236
    -1.453514903 -0.594102806 20.331038263     0.000032612 -0.000015403  0.049187761
  length of vectors
     6.235111918  6.290555606 20.391586024     0.160821050  0.159051645  0.049187774

VASP's OUTCAR for polymorph S7, relaxed in r2SCAN+D4
  FREE ENERGIE OF THE ION-ELECTRON SYSTEM (eV)
  ---------------------------------------------------
  free  energy   TOTEN  =      -477.23499401 eV
  energy  without entropy=     -477.23497117  energy(sigma->0) =     -477.23498259
  Edisp (eV):   -1.69977
  in kB      -2.82988    -2.53819    -1.26772    -0.00972     0.07972     0.05676
  external pressure =       -2.21 kB  Pullay stress =        0.00 kB
 VOLUME and BASIS-vectors are now :
 -----------------------------------------------------------------------------
  energy-cutoff  :      600.00
  volume of cell :      802.57
      direct lattice vectors                 reciprocal lattice vectors
     6.244814396  0.004480051 -0.003249244     0.160137150  0.002343327  0.011472064
    -0.092553300  6.299024935  0.005277885    -0.000111523  0.158749284  0.004543651
    -1.453084020 -0.584983921 20.402914229     0.000025531 -0.000040693  0.049013258
  length of vectors
     6.244816849  6.299707064 20.462956004     0.160564648  0.158814333  0.049013281

VASP's OUTCAR for polymorph S7, relaxed in r2SCAN+rVV10
  FREE ENERGIE OF THE ION-ELECTRON SYSTEM (eV)
  ---------------------------------------------------
  free  energy   TOTEN  =      -466.71052486 eV
  energy  without entropy=     -466.70010484  energy(sigma->0) =     -466.70531485
  in kB      -1.46350    -1.51300    -1.45145     0.01503     0.03894     0.04025
  external pressure =       -1.48 kB  Pullay stress =        0.00 kB
 VOLUME and BASIS-vectors are now :
 -----------------------------------------------------------------------------
  energy-cutoff  :      600.00
  volume of cell :      781.77
      direct lattice vectors                 reciprocal lattice vectors
     6.215124932  0.000911502  0.048896725     0.160796087  0.002319763  0.012886668
    -0.098309771  6.267980760  0.098364952    -0.000080611  0.159425592  0.007274284
    -1.592932281 -0.915233254 20.040898325    -0.000391922 -0.000788154  0.049830818
  length of vectors
     6.215317340  6.269523370 20.124927102     0.161328327  0.159591481  0.049838591

VASP's OUTCAR for polymorph S8, relaxed in r2SCAN+D3(BJ)
  FREE ENERGIE OF THE ION-ELECTRON SYSTEM (eV)
  ---------------------------------------------------
  free  energy   TOTEN  =      -478.00253015 eV
  energy  without entropy=     -478.00080401  energy(sigma->0) =     -478.00166708
 Edisp (eV)   -2.49918
  in kB      -2.80927    -2.53123    -1.32163    -0.00067    -0.08161    -0.01945
  external pressure =       -2.22 kB  Pullay stress =        0.00 kB
 VOLUME and BASIS-vectors are now :
 -----------------------------------------------------------------------------
  energy-cutoff  :      600.00
  volume of cell :      803.47
      direct lattice vectors                 reciprocal lattice vectors
     6.228304245  0.004478592 -0.001482584     0.160559651  0.002768125  0.018044620
    -0.108333338  6.292335310 -0.001330549    -0.000114115  0.158921686  0.000676962
    -2.302586216 -0.088985645 20.501886963     0.000011603  0.000010514  0.048777347
  length of vectors
     6.228306031  6.293267953 20.630976486     0.161594159  0.158923169  0.048777349

VASP's OUTCAR for polymorph S8, relaxed in r2SCAN+D4
  FREE ENERGIE OF THE ION-ELECTRON SYSTEM (eV)
  ---------------------------------------------------
  free  energy   TOTEN  =      -477.20472900 eV
  energy  without entropy=     -477.20287410  energy(sigma->0) =     -477.20380155
  Edisp (eV):   -1.69034
  in kB      -2.63465    -2.38450    -1.11478     0.01037    -0.08213    -0.05316
  external pressure =       -2.04 kB  Pullay stress =        0.00 kB
 VOLUME and BASIS-vectors are now :
 -----------------------------------------------------------------------------
  energy-cutoff  :      600.00
  volume of cell :      808.67
      direct lattice vectors                 reciprocal lattice vectors
     6.237643001  0.006952328 -0.001726332     0.160318927  0.002706991  0.017986995
    -0.106003679  6.300917114 -0.003454252    -0.000176687  0.158704481  0.000727377
    -2.306857966 -0.096871211 20.575711772     0.000013421  0.000026870  0.048602623
  length of vectors
     6.237647114  6.301809676 20.704851910     0.161347507  0.158706247  0.048602632

VASP's OUTCAR for polymorph S8, relaxed in r2SCAN+rVV10
  FREE ENERGIE OF THE ION-ELECTRON SYSTEM (eV)
  ---------------------------------------------------
  free  energy   TOTEN  =      -466.65901343 eV
  energy  without entropy=     -466.65726957  energy(sigma->0) =     -466.65814150
  in kB      -2.50513    -2.22270    -1.43689     0.03162     0.07057    -0.04451
  external pressure =       -2.05 kB  Pullay stress =        0.00 kB
 VOLUME and BASIS-vectors are now :
 -----------------------------------------------------------------------------
  energy-cutoff  :      600.00
  volume of cell :      789.29
      direct lattice vectors                 reciprocal lattice vectors
     6.214273798  0.004172876 -0.001449597     0.160922091  0.002986735  0.018208623
    -0.116817720  6.277357004  0.002732365    -0.000106802  0.159300412  0.000720259
    -2.287740656 -0.093017738 20.233591254     0.000011543 -0.000021298  0.049423971
  length of vectors
     6.214275368  6.278444457 20.362726356     0.161976522  0.159302076  0.049423977

VASP's OUTCAR for polymorph S3, relaxed in r2SCAN+D3(BJ)
  FREE ENERGIE OF THE ION-ELECTRON SYSTEM (eV)
  ---------------------------------------------------
  free  energy   TOTEN  =      -478.25297043 eV
  energy  without entropy=     -478.25262840  energy(sigma->0) =     -478.25279941
 Edisp (eV)   -2.45423
  in kB      -2.10554    -2.16858    -1.41159     0.02122     0.07493    -0.14293
  external pressure =       -1.90 kB  Pullay stress =        0.00 kB
 VOLUME and BASIS-vectors are now :
 -----------------------------------------------------------------------------
  energy-cutoff  :      600.00
  volume of cell :      816.70
      direct lattice vectors                 reciprocal lattice vectors
     6.354528776 -0.004619295  0.001583199     0.157352034 -0.023900407 -0.005323928
     0.995373632  6.551873778  0.005937855     0.000114935  0.152625135 -0.016002989
     0.975986433  2.056023662 19.615902068    -0.000012735 -0.000044272  0.050984321
  length of vectors
     6.354530653  6.627054695 19.747490898     0.159245836  0.153461854  0.050984342

VASP's OUTCAR for polymorph S3, relaxed in r2SCAN+D4
  FREE ENERGIE OF THE ION-ELECTRON SYSTEM (eV)
  ---------------------------------------------------
  free  energy   TOTEN  =      -477.47673065 eV
  energy  without entropy=     -477.47626627  energy(sigma->0) =     -477.47649846
  Edisp (eV):   -1.66634
  in kB      -2.07671    -2.03597    -1.34927     0.00423     0.04384    -0.11672
  external pressure =       -1.82 kB  Pullay stress =        0.00 kB
 VOLUME and BASIS-vectors are now :
 -----------------------------------------------------------------------------
  energy-cutoff  :      600.00
  volume of cell :      822.04
      direct lattice vectors                 reciprocal lattice vectors
     6.364763390 -0.007572270  0.003531512     0.157089711 -0.023781594 -0.005358374
     0.993942098  6.564255288  0.005528177     0.000190067  0.152324849 -0.015939139
     0.982560090  2.057445947 19.674017514    -0.000028251 -0.000038533  0.050833900
  length of vectors
     6.364768874  6.639081182 19.805692951     0.158969977  0.153156626  0.050833922

VASP's OUTCAR for polymorph S3, relaxed in r2SCAN+rVV10
  FREE ENERGIE OF THE ION-ELECTRON SYSTEM (eV)
  ---------------------------------------------------
  free  energy   TOTEN  =      -466.90278935 eV
  energy  without entropy=     -466.90263275  energy(sigma->0) =     -466.90271105
  in kB      -1.89414    -1.90143    -1.71814    -0.03709     0.09670    -0.06161
  external pressure =       -1.84 kB  Pullay stress =        0.00 kB
 VOLUME and BASIS-vectors are now :
 -----------------------------------------------------------------------------
  energy-cutoff  :      600.00
  volume of cell :      802.36
      direct lattice vectors                 reciprocal lattice vectors
     6.339911099  0.016825144 -0.005824872     0.157788733 -0.023684074 -0.005484398
     0.980490386  6.534440182 -0.009449700    -0.000421183  0.153074972 -0.016266938
     0.982728445  2.061312723 19.371898618     0.000047240  0.000067549  0.051611582
  length of vectors
     6.339936101  6.607598595 19.506030386     0.159650551  0.153937447  0.051611648

VASP's OUTCAR for polymorph S1, relaxed in r2SCAN+D3(BJ)
  FREE ENERGIE OF THE ION-ELECTRON SYSTEM (eV)
  ---------------------------------------------------
  free  energy   TOTEN  =      -478.03845450 eV
  energy  without entropy=     -478.03680897  energy(sigma->0) =     -478.03763174
 Edisp (eV)   -2.46279
  in kB      -2.64216    -2.55277    -1.36170     0.02458     0.01119     0.07916
  external pressure =       -2.19 kB  Pullay stress =        0.00 kB
 VOLUME and BASIS-vectors are now :
 -----------------------------------------------------------------------------
  energy-cutoff  :      600.00
  volume of cell :      813.33
      direct lattice vectors                 reciprocal lattice vectors
     6.294414299 -0.010848739  0.000216076     0.158873700  0.001749845  0.009694177
    -0.069799501  6.317284178  0.003614408     0.000272231  0.158289078  0.017130364
    -1.223659126 -2.211380967 20.453188927    -0.000001727 -0.000027991  0.048889002
  length of vectors
     6.294423652  6.317670806 20.608747772     0.159178804  0.159213553  0.048889010

VASP's OUTCAR for polymorph S1, relaxed in r2SCAN+D4
  FREE ENERGIE OF THE ION-ELECTRON SYSTEM (eV)
  ---------------------------------------------------
  free  energy   TOTEN  =      -477.25375273 eV
  energy  without entropy=     -477.25196145  energy(sigma->0) =     -477.25285709
  Edisp (eV):   -1.66205
  in kB      -2.20170    -2.19625    -1.10334     0.04861    -0.03120     0.11277
  external pressure =       -1.83 kB  Pullay stress =        0.00 kB
 VOLUME and BASIS-vectors are now :
 -----------------------------------------------------------------------------
  energy-cutoff  :      600.00
  volume of cell :      820.89
      direct lattice vectors                 reciprocal lattice vectors
     6.306986368 -0.019177034  0.002546536     0.158556393  0.001950075  0.009577146
    -0.078280743  6.325517162  0.008006698     0.000473809  0.158074288  0.016919504
    -1.215662182 -2.198474788 20.573790821    -0.000019810 -0.000061759  0.048597760
  length of vectors
     6.307016037  6.326006587 20.726601136     0.158857339  0.158977906  0.048597803
